# Valence photoemission: KAsPo3, polymorph S8

The nominal charges in KAsPo3 are K +1, As +5 and Po -2.

Peaks of the valence photoemission at 1.5 keV (VASP, the filled states of r²SCAN weighted by free atoms' calculated cross-sections; no spin–orbit coupling, so doublets aren't split; from the valence top, or the Fermi level in a metal; only maxima that stand out by 6% of the upper band's height without its f part; ± is the change to LAK, and leaves out quasiparticle corrections; heights and shares rest on free atoms' orbitals, so they are rougher than the energies)
Polymorph S8 has the space group P1 and 60 atoms in its cell. Taken as metals: KAsPo3, K2Po5, As, Po. Nothing bound by more than 34 eV is shown.
| Phase | Binding energy (eV) | In LAK (eV) | Height (b/eV per atom) | Made of |
| --- | --- | --- | --- | --- |
| S8 | 1.8 ± <0.1 | 1.8 | 396 | Po p 80%, As p 12% |
| S8 | 9.6 ± <0.1 | 9.6 | 233 | As s 78%, Po s 14% |
| S8 | 11.6 ± 0.1 | 11.7 | 224 | Po s 56%, As s 40% |
| S8 | 13.4 ± 0.2 | 13.6 | 403 | Po s 89% |
| S8 | 14.6 ± 0.3 | 14.9 | 1420 | K p 88% |
| S8 | 29.4 ± 0.4 | 29.8 | 33200 | Po d 100% |
| S8 | 31.9 ± 0.7 | 32.6 | 1080 | K s 100% |

Wall time and hardware
VASP, r²SCAN, valence states, KAsPo3 (S8), 60 atoms, 500 eV, 3×3×3 k-points: 117.5 min on 16 virtual CPU cores (AMD EPYC)
VASP, LAK, valence states, KAsPo3 (S8), 60 atoms, 500 eV, 3×3×3 k-points: 188.0 min on 16 virtual CPU cores (AMD EPYC)
